# Phonons of S1 in DFT: Rb2Sr2AsN

Calculated with VASP (r²SCAN+rVV10) and phonopy.

## The displacements

| Run | Atom | Displacement (Å) | Energy above the undisplaced cell (meV) | Restoring force over displacement (eV/Å²) | Electronic steps |
| --- | --- | --- | --- | --- | --- |
| 1 | N 1 | 0.0126 0.0155 −0.0000 | 1.28 | 5.971 | 13 |
| 2 | N 1 | −0.0066 0.0000 0.0189 | 1.06 | 5.765 | 13 |
| 3 | As 7 | 0.0126 0.0155 −0.0000 | 0.63 | 3.001 | 13 |
| 4 | As 7 | −0.0066 0.0000 0.0189 | 0.65 | 3.246 | 11 |
| 5 | Rb 13 | 0.0126 0.0155 −0.0000 | 0.37 | 1.331 | 12 |
| 6 | Rb 13 | −0.0066 0.0000 0.0189 | 0.21 | 1.025 | 14 |
| 7 | Rb 19 | 0.0126 0.0155 −0.0000 | 0.21 | 1.385 | 12 |
| 8 | Rb 19 | −0.0066 0.0000 0.0189 | 0.40 | 1.822 | 12 |
| 9 | Sr 25 | 0.0126 0.0155 −0.0000 | 1.46 | 6.545 | 11 |
| 10 | Sr 25 | −0.0066 0.0000 0.0189 | 0.95 | 4.986 | 19 |
| 11 | Sr 31 | 0.0126 0.0155 −0.0000 | 1.07 | 5.503 | 15 |
| 12 | Sr 31 | −0.0066 0.0000 0.0189 | 1.51 | 7.488 | 15 |
| 13 | N 1 | −0.0126 −0.0155 0.0000 | 1.16 | 5.820 | 15 |
| 14 | N 1 | 0.0066 0.0000 −0.0189 | 1.22 | 5.642 | 13 |
| 15 | As 7 | −0.0126 −0.0155 0.0000 | 0.67 | 3.101 | 11 |
| 16 | As 7 | 0.0066 0.0000 −0.0189 | 0.68 | 3.410 | 14 |
| 17 | Rb 13 | −0.0126 −0.0155 0.0000 | 0.25 | 1.322 | 11 |
| 18 | Rb 13 | 0.0066 0.0000 −0.0189 | 0.20 | 1.027 | 11 |
| 19 | Rb 19 | −0.0126 −0.0155 0.0000 | 0.44 | 1.452 | 14 |
| 20 | Rb 19 | 0.0066 0.0000 −0.0189 | 0.32 | 1.786 | 12 |
| 21 | Sr 25 | −0.0126 −0.0155 0.0000 | 1.24 | 6.497 | 12 |
| 22 | Sr 25 | 0.0066 0.0000 −0.0189 | 1.04 | 4.966 | 12 |
| 23 | Sr 31 | −0.0126 −0.0155 0.0000 | 1.21 | 5.446 | 12 |
| 24 | Sr 31 | 0.0066 0.0000 −0.0189 | 1.55 | 7.802 | 12 |

## The run that the report quotes

```
DAV:   6    -0.589005580624E+03    0.45808E-03   -0.76668E-03  3800   0.210E-01    0.110E+00
DAV:   7    -0.589005578311E+03    0.23124E-05   -0.72067E-04  3840   0.819E-02    0.408E-01
DAV:   8    -0.589005584716E+03   -0.64049E-05   -0.29962E-04  4216   0.461E-02    0.204E-01
DAV:   9    -0.589005586647E+03   -0.19305E-05   -0.34155E-05  3128   0.182E-02    0.543E-02
DAV:  10    -0.589005591691E+03   -0.50439E-05   -0.20321E-05  2576   0.106E-02    0.286E-02
DAV:  11    -0.589005592780E+03   -0.10889E-05   -0.76733E-06  2400   0.867E-03    0.241E-02
DAV:  12    -0.589005593457E+03   -0.67738E-06   -0.10634E-06  1576   0.411E-03
   1 F= -.58900559E+03 E0= -.58900559E+03  d E =-.221468E-07
```

```
  FREE ENERGIE OF THE ION-ELECTRON SYSTEM (eV)
  ---------------------------------------------------
  free  energy   TOTEN  =      -589.00559346 eV

  energy  without entropy=     -589.00559343  energy(sigma->0) =     -589.00559345
 POSITION                                       TOTAL-FORCE (eV/Angst)
 -----------------------------------------------------------------------------------
     -0.34582      5.20741      6.17601         0.021794     -0.000000     -0.039925
     -6.71097      7.81112      6.19383        -0.002173      0.000835      0.001489
     -0.34582     10.41482      6.17601        -0.002173     -0.000835      0.001489
     -3.95276     10.41482      6.07580         0.000036      0.001306     -0.004605
     -3.95276      5.20741      6.07580        -0.008117      0.000000     -0.041928
      2.41239      7.81112      6.05798         0.000036     -0.001306     -0.004605
     -2.79311      7.81112      2.65068         0.001691     -0.001637      0.003767
     -2.79311      2.60371      2.65068         0.001691      0.001637      0.003767
     -2.79311     13.01853      2.65068         0.000768     -0.000000      0.003647
     -1.50547      7.81111      9.60113         0.000222     -0.003954     -0.009477
     -1.50547      2.60370      9.60113         0.000222      0.003954     -0.009477
     -1.50547     13.01852      9.60113        -0.002583      0.000000     -0.001575
      0.92993      2.60371      2.94315        -0.004493     -0.000389     -0.002689
      0.92993     13.01853      2.94315        -0.005358      0.000000     -0.002457
      0.92993      7.81112      2.94315        -0.004493      0.000389     -0.002689
     -5.22851     13.01853      9.30866         0.001330     -0.000000      0.004327
     -5.22851      7.81112      9.30866         0.008602     -0.003549      0.001782
     -5.22851      2.60371      9.30866         0.008602      0.003549      0.001782
     -1.91777     10.41482      0.50320         0.008438      0.000164      0.000111
     -1.91777      5.20741      0.50320         0.009050     -0.000000     -0.000149
      4.44739      7.81112      0.48537         0.008438     -0.000164      0.000111
     -2.38081      5.20741     11.74861        -0.009294      0.000000     -0.014195
     -8.74597      7.81112     11.76644        -0.008744      0.000295     -0.002240
     -2.38081     10.41482     11.74861        -0.008744     -0.000295     -0.002240
      0.00476      7.81111      6.64552         0.000515      0.013363     -0.000266
     -6.36040     10.41482      6.66335         0.000515     -0.013363     -0.000266
     -6.36040      5.20741      6.66335        -0.006695      0.000000      0.002394
     -4.30334      7.81112      5.60629         0.003861      0.003379      0.000064
      2.06182     10.41482      5.58846         0.003861     -0.003379      0.000064
      2.06182      5.20741      5.58846         0.015112     -0.000000     -0.000714
     -2.21980      5.20741      7.82133        -0.024569     -0.000000      0.157095
     -8.59158      7.81112      7.85803         0.006202      0.000366      0.005636
     -2.22642     10.41482      7.84020         0.006202     -0.000366      0.005636
     -2.07216     10.41482      4.41161        -0.005858      0.000144     -0.002876
     -2.07216      5.20741      4.41161        -0.008035      0.000000     -0.047908
      4.29300      7.81111      4.39378        -0.005858     -0.000144     -0.002876
 -----------------------------------------------------------------------------------
    total drift:                                0.000070     -0.000009      0.000003
```

## Frequencies at the wave vectors that the supercell holds, in THz

(−0.333, −0.333, −0.333): 1.00 1.15 1.33 1.43 1.50 1.65 1.71 1.77 1.90 1.98 2.03 2.30 2.34 2.37 2.44 2.50 2.71 2.88 2.95 3.19 3.34 3.42 3.83 3.93 3.94 4.28 4.37 4.75 5.18 5.72 8.14 8.57 9.61 10.57 12.66 13.45

Further known sources of error: the electrons' incomplete convergence.
